# Inelastic neutron scattering: Li4Fe2SnBr14, polymorph S72

The nominal charges in Li4Fe2SnBr14 are Li +1, Fe +3, Sn +4 and Br -1.

Inelastic neutron scattering of polymorph S72: peaks of a powder's coherent one-phonon spectrum at 20 K, from the learned potential's phonons, averaged over Q from 2 to 10 1/Å
A peak is a bin, 0.52 meV wide, that stands over three combined standard errors above the dip between it and any higher one. The search starts after the first bin that lies wholly above 0.1 THz, and at most the ten highest are listed.
| Energy (meV) | THz | S (fm² per meV and atom) | Standard error of S over ten batches of directions |
| --- | --- | --- | --- |
| 7.6 | 1.84 | 0.2646 | ±0.0089 |
| 9.7 | 2.35 | 0.3049 | ±0.0077 |
| 12.9 | 3.11 | 0.1881 | ±0.0050 |
| 16.0 | 3.87 | 0.2012 | ±0.0040 |
| 18.6 | 4.50 | 0.0935 | ±0.0019 |
| 20.2 | 4.88 | 0.0621 | ±0.0032 |
| 22.3 | 5.39 | 0.0755 | ±0.0028 |
| 23.3 | 5.64 | 0.1088 | ±0.0029 |
| 24.9 | 6.03 | 0.0728 | ±0.0020 |
| 27.5 | 6.66 | 0.0472 | ±0.0018 |

Limits and warnings
The bars cover the sampling alone. Incoherent scattering, absorption, scattering by several phonons and the modes' widths are left out, as is which Q and E an instrument can reach.
In S72 46% of the rms force at 600 K isn't harmonic, so its values at that temperature and above are rough.
For Li in S72 47% of the rms force isn't harmonic at 300 K, so that element's motion is rough from there.
No separate long-range electric term is added to the phonons, so the splitting of longitudinal from transverse optical modes is missing at Γ and rough near it.
The potential has no spins, and magnetic scattering is left out.

Wall time and hardware
The phonons, the pair distributions and the neutron spectra together, in the learned potential, for S72 (21 atoms in the cell): 8 s on one H100 and 20 CPU cores, both shared with up to five other calculations.
